# A search under pressure: Li5H2NO2

DFT here is VASP in r²SCAN+rVV10.

S25 at 5 GPa, as DFT relaxed it:
P21; a 4.530, b 3.140, c 10.090, α 90.0, β 91.9, γ 90.0
Li 2a 0.505 0.118 0.079
Li 2a 0.479 0.112 0.760
Li 2a 0.990 0.124 0.768
Li 2a 0.994 0.622 0.922
Li 2a 0.933 0.163 0.405
H 2a 0.343 0.948 0.383
H 2a 0.588 0.002 0.549
N 2a 0.759 0.170 0.592
O 2a 0.234 0.621 0.766
O 2a 0.256 0.620 0.080
Li has 4 N/O at 1.87–2.16 Å; H has 1 N at 1.02 Å.

VASP's OSZICAR for S25 at 5 GPa, and the stress from its OUTCAR, to which the script adds a correction for the finite basis (the Pulay stress):
       N       E                     dE             d eps       ncg     rms          rms(c)
DAV:   1    -0.123551612831E+03   -0.12355E+03   -0.19980E+00  5048   0.157E+01    0.314E+00
DAV:   2    -0.123531055723E+03    0.20557E-01   -0.32280E-01  5540   0.460E+00    0.197E+00
DAV:   3    -0.123491461864E+03    0.39594E-01   -0.23969E-02  5928   0.212E+00    0.379E-01
DAV:   4    -0.123485249493E+03    0.62124E-02   -0.13553E-02  5536   0.738E-01    0.235E-01
DAV:   5    -0.123483550434E+03    0.16991E-02   -0.22074E-03  5944   0.374E-01    0.163E-01
DAV:   6    -0.123483111294E+03    0.43914E-03   -0.55996E-04  6376   0.343E-01    0.672E-02
DAV:   7    -0.123482863486E+03    0.24781E-03   -0.62765E-04  5288   0.218E-01    0.248E-02
DAV:   8    -0.123482902124E+03   -0.38638E-04   -0.26657E-04  5224   0.117E-01    0.208E-02
DAV:   9    -0.123482918209E+03   -0.16085E-04   -0.87821E-06  4272   0.360E-02    0.742E-03
DAV:  10    -0.123482904497E+03    0.13712E-04   -0.43049E-06  3000   0.167E-02    0.519E-03
DAV:  11    -0.123482901038E+03    0.34587E-05   -0.12902E-06  2772   0.133E-02
   1 F= -.12348290E+03 E0= -.12348290E+03  d E =-.847591E-13
  in kB      47.79386    47.65501    47.72052     0.00000     0.00000    -0.15262
  external pressure =       47.72 kB  Pullay stress =        0.00 kB

S1 at 5 GPa, as DFT relaxed it:
C2/c; a 28.188, b 4.554, c 4.527, α 90.0, β 98.6, γ 90.0
Li 8f 0.839 0.994 0.105
Li 8f 0.580 0.500 0.828
Li 4e 0.000 0.000 0.750
Li 8f 0.840 0.504 0.594
Li 8f 0.580 0.000 0.326
Li 4e 0.000 0.500 0.250
H 8f 0.726 0.643 0.837
H 8f 0.777 0.361 0.937
N 8f 0.798 0.252 0.811
O 8f 0.540 0.250 0.038
O 8f 0.880 0.750 0.886
Li has 4 N/O at 1.94–2.00 Å; H has 1 N at 1.02 Å.

VASP's OSZICAR for S1 at 5 GPa, and the stress from its OUTCAR, to which the script adds a correction for the finite basis (the Pulay stress):
       N       E                     dE             d eps       ncg     rms          rms(c)
DAV:   1    -0.247072759467E+03   -0.24707E+03   -0.37034E+00  8168   0.145E+01    0.442E+00
DAV:   2    -0.247022903752E+03    0.49856E-01   -0.72167E-01  8620   0.494E+00    0.282E+00
DAV:   3    -0.246928324050E+03    0.94580E-01   -0.36995E-02  9080   0.248E+00    0.659E-01
DAV:   4    -0.246906794756E+03    0.21529E-01   -0.41450E-02  9184   0.107E+00    0.254E-01
DAV:   5    -0.246900664317E+03    0.61304E-02   -0.82782E-03  9400   0.543E-01    0.219E-01
DAV:   6    -0.246900208732E+03    0.45558E-03   -0.22111E-03  9224   0.314E-01    0.124E-01
DAV:   7    -0.246898937571E+03    0.12712E-02   -0.11305E-03  8744   0.508E-01    0.530E-02
DAV:   8    -0.246898876822E+03    0.60749E-04   -0.12983E-03  8744   0.183E-01    0.458E-02
DAV:   9    -0.246898982216E+03   -0.10539E-03   -0.10110E-04  9536   0.714E-02    0.140E-02
DAV:  10    -0.246898963396E+03    0.18820E-04   -0.10926E-05  5264   0.263E-02    0.135E-02
DAV:  11    -0.246898979549E+03   -0.16153E-04   -0.50226E-06  4784   0.181E-02    0.829E-03
DAV:  12    -0.246898974632E+03    0.49177E-05   -0.17011E-06  4592   0.889E-03
   1 F= -.24689897E+03 E0= -.24689897E+03  d E =-.355712E-16
  in kB      49.49255    49.12182    49.41257     0.00000     0.00000     0.20379
  external pressure =       49.34 kB  Pullay stress =        0.00 kB

S29 at 5 GPa, as DFT relaxed it:
P1; a 3.145, b 4.533, c 20.189, α 90.4, β 91.3, γ 90.6
Li 0.401 0.907 0.550
Li 0.976 0.408 0.953
Li 0.952 0.821 0.637
Li 0.482 0.328 0.868
Li 0.469 0.316 0.713
Li 0.982 0.819 0.793
Li 0.502 0.819 0.873
Li 0.965 0.309 0.633
Li 0.468 0.815 0.714
Li 0.978 0.318 0.791
Li 0.391 0.278 0.052
Li 0.883 0.780 0.455
Li 0.868 0.870 0.133
Li 0.420 0.379 0.373
Li 0.392 0.370 0.215
Li 0.900 0.873 0.291
Li 0.412 0.868 0.369
Li 0.887 0.361 0.137
Li 0.389 0.869 0.213
Li 0.905 0.372 0.293
H 0.705 0.004 0.979
H 0.617 0.492 0.562
H 0.056 0.432 0.527
H 0.234 0.941 0.953
H 0.098 0.190 0.444
H 0.663 0.682 0.027
H 0.134 0.747 0.053
H 0.549 0.260 0.478
N 0.891 0.599 0.549
N 0.453 0.108 0.957
N 0.915 0.579 0.048
N 0.379 0.089 0.457
O 0.968 0.566 0.713
O 0.480 0.069 0.793
O 0.989 0.572 0.869
O 0.456 0.064 0.636
O 0.890 0.620 0.213
O 0.402 0.123 0.293
O 0.913 0.625 0.370
O 0.380 0.116 0.136
Li has 4 N/O at 1.86–2.16 Å; H has 1 N at 1.02 Å.

VASP's OSZICAR for S29 at 5 GPa, and the stress from its OUTCAR, to which the script adds a correction for the finite basis (the Pulay stress):
       N       E                     dE             d eps       ncg     rms          rms(c)
DAV:   1    -0.247068410272E+03   -0.24707E+03   -0.39207E+00  5520   0.167E+01    0.437E+00
DAV:   2    -0.247031226177E+03    0.37184E-01   -0.76864E-01  6104   0.515E+00    0.288E+00
DAV:   3    -0.246935841047E+03    0.95385E-01   -0.53850E-02  6320   0.244E+00    0.409E-01
DAV:   4    -0.246927587750E+03    0.82533E-02   -0.33909E-02  5928   0.806E-01    0.373E-01
DAV:   5    -0.246924883470E+03    0.27043E-02   -0.28882E-03  6472   0.293E-01    0.292E-01
DAV:   6    -0.246922930347E+03    0.19531E-02   -0.57363E-04  6712   0.320E-01    0.169E-01
DAV:   7    -0.246921040098E+03    0.18902E-02   -0.28414E-03  5832   0.380E-01    0.629E-02
DAV:   8    -0.246921175599E+03   -0.13550E-03   -0.14346E-03  6016   0.194E-01    0.423E-02
DAV:   9    -0.246921230201E+03   -0.54602E-04   -0.42295E-05  5392   0.527E-02    0.207E-02
DAV:  10    -0.246921184123E+03    0.46078E-04   -0.13295E-05  3632   0.297E-02    0.138E-02
DAV:  11    -0.246921207632E+03   -0.23509E-04   -0.86063E-06  3288   0.209E-02    0.672E-03
DAV:  12    -0.246921194804E+03    0.12828E-04   -0.32280E-06  3040   0.138E-02    0.447E-03
DAV:  13    -0.246921181510E+03    0.13293E-04   -0.10893E-06  2976   0.106E-02    0.160E-03
DAV:  14    -0.246921182769E+03   -0.12590E-05   -0.56617E-07  2872   0.475E-03
   1 F= -.24692118E+03 E0= -.24692118E+03  d E =-.433680E-16
  in kB      46.82228    47.60909    47.04950    -0.06302    -0.01314     0.10062
  external pressure =       47.16 kB  Pullay stress =        0.00 kB

Li2O at 5 GPa, as DFT relaxed it:
Fm-3m; a 4.488, b 4.488, c 4.488, α 90.0, β 90.0, γ 90.0
Li 8c 0.250 0.250 0.750
O 4b 0.500 0.000 0.000
Li has 4 O at 1.94 Å.

VASP's OSZICAR for Li2O at 5 GPa, and the stress from its OUTCAR, to which the script adds a correction for the finite basis (the Pulay stress):
       N       E                     dE             d eps       ncg     rms          rms(c)
DAV:   1    -0.198947829957E+02   -0.19895E+02   -0.32527E-01  2240   0.265E+00    0.107E+00
DAV:   2    -0.198920579814E+02    0.27250E-02   -0.13551E-02  3360   0.526E-01    0.505E-01
DAV:   3    -0.198910032143E+02    0.10548E-02   -0.19967E-04  2416   0.109E-01    0.262E-01
DAV:   4    -0.198899120566E+02    0.10912E-02   -0.19239E-04  2768   0.940E-02    0.164E-02
DAV:   5    -0.198898946611E+02    0.17396E-04   -0.39007E-06  3104   0.169E-02    0.728E-03
DAV:   6    -0.198898840290E+02    0.10632E-04   -0.15721E-06  2784   0.108E-02    0.753E-04
DAV:   7    -0.198898938501E+02   -0.98211E-05   -0.25341E-08  2096   0.121E-03    0.770E-04
DAV:   8    -0.198898959553E+02   -0.21052E-05   -0.97560E-09  1568   0.692E-04    0.302E-04
DAV:   9    -0.198898963350E+02   -0.37979E-06   -0.39421E-09  1424   0.458E-04
   1 F= -.19889896E+02 E0= -.19889896E+02  d E =-.458823E-74
  in kB      48.58997    48.58997    48.58997    -0.00000    -0.00000    -0.00000
  external pressure =       48.59 kB  Pullay stress =        0.00 kB

LiH2N at 5 GPa, as DFT relaxed it:
P21/c; a 5.933, b 6.482, c 6.080, α 90.0, β 113.1, γ 90.0
Li 4e 0.121 0.633 0.113
Li 4e 0.372 0.632 0.884
H 4e 0.954 0.513 0.624
H 4e 0.150 0.213 0.798
H 4e 0.510 0.507 0.650
H 4e 0.650 0.815 0.837
N 4e 0.513 0.385 0.757
N 4e 0.998 0.377 0.245
Li has 4 N at 2.00–2.09 Å; H has 1 N at 1.02 Å.

VASP's OSZICAR for LiH2N at 5 GPa, and the stress from its OUTCAR, to which the script adds a correction for the finite basis (the Pulay stress):
       N       E                     dE             d eps       ncg     rms          rms(c)
DAV:   1    -0.177117700761E+03   -0.17712E+03   -0.23812E+00  5888   0.104E+01    0.305E+00
DAV:   2    -0.177122513182E+03   -0.48124E-02   -0.66855E-02  6448   0.130E+00    0.180E+00
DAV:   3    -0.177121934232E+03    0.57895E-03   -0.54307E-03  6768   0.453E-01    0.265E-01
DAV:   4    -0.177121865533E+03    0.68700E-04   -0.28530E-04  7184   0.112E-01    0.425E-02
DAV:   5    -0.177121860335E+03    0.51980E-05   -0.54262E-05  5936   0.522E-02
   1 F= -.17712186E+03 E0= -.17712186E+03  d E =-.180944E-12
  in kB      44.98638    43.75173    44.51195     0.00000     0.00000    -0.42340
  external pressure =       44.42 kB  Pullay stress =        0.00 kB
